# A shear to the peak of the stress for F1-3: K4TlSb6AuO18

Its self-consistent runs, the preliminary ones and those for corrections included. Energies and band edges depend on the cutoff and k-points, and different programs and functionals share no zero. A gap that is reported also takes in k-points off these meshes
| Program | Functional | Cutoff (eV) | Cell | Å³/atom | k-points | Energy (eV) | Band edges on its mesh (eV) | Pressure (GPa) | Largest force (eV/Å) |
| --- | --- | --- | --- | --- | --- | --- | --- | --- | --- |
| Our DFT code | r2scan+rvv10 | 500 | K8Tl2Au2Sb12O36 | 15.454 | 7 | −159992.17094 | 6.9037 9.1716 | 0.005 | 0.0070 |
| Our DFT code | r2scan+rvv10 | 500 | K8Tl2Au2Sb12O36 | 15.454 | 26 | −159992.17089 | 6.9053 9.1716 | 0.005 | 0.0070 |
| Our DFT code | r2scan+rvv10 | 500 | K8Tl2Au2Sb12O36 | 15.454 | 10 | −159992.16162 | 6.8433 9.1795 | 0.008 | 0.0009 |
| Our DFT code | r2scan+rvv10 | 500 | K8Tl2Au2Sb12O36 | 15.608 | 10 | −159992.11184 | 6.6973 8.9817 | −0.915 | 0.0017 |
| Our DFT code | r2scan+rvv10 | 500 | K8Tl2Au2Sb12O36 | 15.608 | 10 | −159992.11549 | 6.6976 8.9775 | −0.913 | 0.0007 |
| Our DFT code | r2scan+rvv10 | 500 | K8Tl2Au2Sb12O36 | 15.608 | 10 | −159992.12901 | 6.6884 9.0357 | −0.568 | 0.0012 |
| Our DFT code | r2scan+rvv10 | 500 | K8Tl2Au2Sb12O36 | 15.454 | 10 | −159992.14915 | 6.8469 9.1778 | 0.012 | 0.0010 |
| Our DFT code | r2scan+rvv10 | 500 | K8Tl2Au2Sb12O36 | 15.454 | 10 | −159992.15690 | 6.8562 9.1796 | 0.020 | 0.0014 |
| Our DFT code | r2scan+rvv10 | 500 | K8Tl2Au2Sb12O36 | 15.457 | 10 | −159992.16175 | 6.8413 9.1769 | −0.001 | 0.0015 |
| Our DFT code | r2scan+rvv10 | 500 | K8Tl2Au2Sb12O36 | 15.466 | 10 | −159992.02793 | 6.8320 9.1878 | 0.028 | 0.0020 |
| Our DFT code | r2scan+rvv10 | 500 | K8Tl2Au2Sb12O36 | 15.472 | 10 | −159992.02798 | 6.8272 9.1814 | −0.001 | 0.0008 |
| Our DFT code | r2scan+rvv10 | 500 | K8Tl2Au2Sb12O36 | 15.491 | 10 | −159991.65324 | 6.9071 9.1755 | 0.015 | 0.0009 |
| Our DFT code | r2scan+rvv10 | 500 | K8Tl2Au2Sb12O36 | 15.491 | 10 | −159991.66194 | 6.9248 9.1693 | −0.013 | 0.0006 |
| Our DFT code | r2scan+rvv10 | 500 | K8Tl2Au2Sb12O36 | 15.487 | 10 | −159991.66229 | 6.9304 9.1716 | −0.002 | 0.0006 |
| Our DFT code | r2scan+rvv10 | 500 | K8Tl2Au2Sb12O36 | 15.502 | 10 | −159991.17773 | 7.0397 9.1509 | −0.003 | 0.0017 |
| Our DFT code | r2scan+rvv10 | 500 | K8Tl2Au2Sb12O36 | 15.503 | 10 | −159991.18707 | 7.0299 9.1486 | −0.006 | 0.0008 |
| Our DFT code | r2scan+rvv10 | 500 | K8Tl2Au2Sb12O36 | 15.500 | 10 | −159991.18707 | 7.0315 9.1502 | 0.001 | 0.0004 |
| Our DFT code | r2scan+rvv10 | 500 | K8Tl2Au2Sb12O36 | 15.514 | 10 | −159990.58031 | 7.1210 9.1052 | 0.007 | 0.0015 |
| Our DFT code | r2scan+rvv10 | 500 | K8Tl2Au2Sb12O36 | 15.521 | 10 | −159990.58779 | 7.1051 9.0929 | −0.022 | 0.0015 |
| Our DFT code | r2scan+rvv10 | 500 | K8Tl2Au2Sb12O36 | 15.515 | 10 | −159990.58800 | 7.1091 9.0963 | −0.004 | 0.0017 |
| Our DFT code | r2scan+rvv10 | 500 | K8Tl2Au2Sb12O36 | 15.530 | 10 | −159989.91435 | 7.1589 9.0180 | −0.046 | 0.0018 |
| Our DFT code | r2scan+rvv10 | 500 | K8Tl2Au2Sb12O36 | 15.522 | 10 | −159989.91565 | 7.1662 9.0259 | −0.009 | 0.0008 |
| Our DFT code | r2scan+rvv10 | 500 | K8Tl2Au2Sb12O36 | 15.529 | 10 | −159991.86694 | 6.7460 9.1232 | −0.262 | 0.0019 |
| Our DFT code | r2scan+rvv10 | 500 | K8Tl2Au2Sb12O36 | 15.431 | 10 | −159991.99352 | 6.8758 9.2196 | 0.197 | 0.0008 |
| Our DFT code | r2scan+rvv10 | 500 | K8Tl2Au2Sb12O36 | 15.474 | 10 | −159992.00122 | 6.8156 9.1839 | 0.015 | 0.0013 |
| Our DFT code | r2scan+rvv10 | 500 | K8Tl2Au2Sb12O36 | 15.480 | 10 | −159992.00090 | 6.8118 9.1779 | −0.014 | 0.0009 |
| Our DFT code | r2scan+rvv10 | 500 | K8Tl2Au2Sb12O36 | 15.477 | 10 | −159992.00115 | 6.8148 9.1810 | 0.001 | 0.0007 |
| Our DFT code | r2scan+rvv10 | 500 | K8Tl2Au2Sb12O36 | 15.519 | 10 | −159990.26090 | 7.1435 9.0636 | −0.017 | 0.0008 |
| Our DFT code | r2scan+rvv10 | 500 | K8Tl2Au2Sb12O36 | 15.513 | 10 | −159990.26107 | 7.1488 9.0675 | −0.002 | 0.0005 |
| Our DFT code | r2scan+rvv10 | 500 | K8Tl2Au2Sb12O36 | 15.526 | 10 | −159991.02433 | 6.7861 9.0334 | 0.076 | 0.0006 |
| Our DFT code | r2scan+rvv10 | 500 | K8Tl2Au2Sb12O36 | 15.499 | 10 | −159991.11043 | 6.8284 9.0585 | 0.073 | 0.0016 |
| Our DFT code | r2scan+rvv10 | 500 | K8Tl2Au2Sb12O36 | 15.519 | 10 | −159991.11060 | 6.8093 9.0387 | −0.008 | 0.0013 |
| Our DFT code | r2scan+rvv10 | 500 | K8Tl2Au2Sb12O36 | 15.518 | 10 | −159991.10994 | 6.8101 9.0401 | 0.001 | 0.0007 |
| Our DFT code | r2scan+rvv10 | 500 | K8Tl2Au2Sb12O36 | 15.518 | 10 | −159990.09060 | 7.1594 9.0476 | −0.010 | 0.0022 |
| Our DFT code | r2scan+rvv10 | 500 | K8Tl2Au2Sb12O36 | 15.527 | 10 | −159991.04432 | 7.1250 9.1327 | −0.081 | 0.0021 |
| Our DFT code | r2scan+rvv10 | 500 | K8Tl2Au2Sb12O36 | 15.474 | 10 | −159991.11830 | 7.1812 9.1669 | 0.056 | 0.0019 |
| Our DFT code | r2scan+rvv10 | 500 | K8Tl2Au2Sb12O36 | 15.486 | 10 | −159991.11878 | 7.1700 9.1558 | 0.006 | 0.0007 |
| Our DFT code | r2scan+rvv10 | 500 | K8Tl2Au2Sb12O36 | 15.488 | 10 | −159991.11852 | 7.1670 9.1534 | −0.005 | 0.0012 |
